# Thermal conductivity of the lattice: BaEuZnBr6, polymorph S326

The DFT runs are in VASP (r²SCAN+rVV10).

The nominal charges in BaEuZnBr6 are Ba +2, Eu +2, Zn +2 and Br -1.

Thermal conductivity of the lattice of polymorph S326, from three-phonon and isotope scattering in the learned potential (phono3py, relaxation times, with the terms between branches)
| T (K) | Mean over directions (W/(m K)) | Share from coherence between branches |
| --- | --- | --- |
| 100 | 0.381 | 50% |
| 200 | 0.329 | 71% |
| 300 | 0.307 | 79% |
| 600 | 0.272 | 88% |
| 900 | 0.247 | 91% |

At 300 K, in W/(m K)
| Mean | Error bar | Along a | Along b | Along c | Mean with 30 nm grains |
| --- | --- | --- | --- | --- | --- |
| 0.307 | ±0.019 | 0.323 | 0.306 | 0.299 | 0.296 |

Sources of the error bar of S326, added in quadrature
| Source | Arithmetic | Change (W/(m K)) |
| --- | --- | --- |
| Mesh, carried on to an endless one | (0.307 − 0.299)/(∛(420/140) − 1) | 0.018 |
| Range of the constants | 0.302 − 0.299 | 0.003 |
| The potential against DFT, in the particle part | 0.064 × (1.01²/0.98^3.5 − 1) | 0.006 |
| The potential against DFT, in the coherence | 0.243 × (1/√0.98 − 1) | 0.002 |

Diffusivity κ/C and effusivity √(κC) of S326, from the mean conductivity and the harmonic heat capacity
| T (K) | κ (W/(m K)) | C (MJ/(m³ K)) | Diffusivity (mm²/s) | Effusivity (W √s/(m² K)) |
| --- | --- | --- | --- | --- |
| 100 | 0.381 | 1.16 | 0.329 | 660 |
| 300 | 0.307 | 1.36 | 0.226 | 650 |
| 600 | 0.272 | 1.38 | 0.197 | 610 |

The modes of S326 at 300 K, with medians weighted by the heat carried as particles
| Median frequency (THz) | Speed (km/s) | Lifetime (ps) | Mean free path (nm) |
| --- | --- | --- | --- |
| 0.6 | 1.36 | 1.2 | 1.6 |

Anharmonicity of S326
| T (K) | Width ÷ frequency, capped at 100%, mean by heat capacity | Heat capacity in overdamped modes | Anharmonic share of the rms force |
| --- | --- | --- | --- |
| 100 | 7.3% | 0.1% | 30% |
| 300 | 19.7% | 2.3% | 71% |
| 600 | 35.9% | 5.4% | 98% |

The potential's forces over r²SCAN+rVV10's (with 1 of the cell's spins up and 1 down, and U = 5.30 eV on Eu, from the calculation of U), in a shaken cell of S326
| Part | Ratio | Rms miss |
| --- | --- | --- |
| Harmonic | 0.98 | 3% |
| Anharmonic | 1.01 | 4% |

Limits and warnings
The bar is the mean's alone, and covers the mesh and the range of the third-order constants, and the potential's difference from DFT. It doesn't cover the harmonic supercell's size, four-phonon scattering, the shift of frequencies with temperature or defects, which may matter more.
A screw axis or glide plane pairs bands on the zone's faces. Where the mesh has points there, their heat can be counted as coherence, so that share may be too high and the particle part too low. The total is hardly affected, but the figures for grains and free paths rest on the particle part.
In S326 the modes' widths at 300 K average 20% of their frequencies, counting none as over 100%, and modes wider than their frequency hold 2.3% of the heat capacity. The theory takes the widths to be small, so the value is far rougher than its bar.
With the force constants interpolated between the supercell's own wave vectors, S326 has imaginary modes down to 0.17i THz, which are left out of any sum that meets them. At q = (1/9, 2/9, −1/6) in the conventional cell's reciprocal axes, interpolation gives 0.17i THz, and a supercell that holds that wave vector gives 0.34 THz. So that mode is an artefact of the interpolation.
The potential has no spins, so magnetic order, its heat capacity and its coupling to the lattice are left out.
In S326 71% of the rms force at 300 K isn't harmonic, so its values at that temperature and above are rough.
For Zn in S326 43% of the rms force isn't harmonic at 100 K, so that element's motion is rough from there.
No separate long-range electric term is added to the phonons, so the splitting of longitudinal from transverse optical modes is missing at Γ and rough near it.
The values are for a perfect crystal, and assume that the phase survives at each temperature.

Wall time and hardware
The test of anharmonicity, the third-order constants and phono3py's three runs, in the learned potential, for S326 (18 atoms in the cell): 352 s on one H100 and 20 CPU cores, both shared with up to five other calculations.
Three self-consistent points with forces in r²SCAN+rVV10 (VASP, without symmetry), for S326 (18 atoms in the cell): 31 min on 16 CPU cores.






Further known sources of error: the Lorentzian lines, which overstate the terms between branches; the mesh of k-points or wave vectors.